# A shear to the peak of the stress for S2: Ca2Hf3Se8S24

Its self-consistent runs, the preliminary ones and those for corrections included. Energies and band edges depend on the cutoff and k-points, and different programs and functionals share no zero. A gap that is reported also takes in k-points off these meshes
| Program | Functional | Cutoff (eV) | Cell | Å³/atom | k-points | Energy (eV) | Band edges on its mesh (eV) | Pressure (GPa) | Largest force (eV/Å) |
| --- | --- | --- | --- | --- | --- | --- | --- | --- | --- |
| Our DFT code | r2scan+rvv10 | 500 | Ca2Hf3Se8S24 | 25.112 | 7 | −116395.49769 | 5.4595 6.8998 | −0.000 | 0.0020 |
| Our DFT code | r2scan+rvv10 | 500 | Ca2Hf3Se8S24 | 25.112 | 26 | −116395.49760 | 5.4596 6.8741 | −0.000 | 0.0023 |
| Our DFT code | r2scan+rvv10 | 500 | Ca2Hf3Se8S24 | 25.112 | 10 | −116395.49414 | 5.4600 6.8971 | −0.006 | 0.0024 |
| Our DFT code | r2scan+rvv10 | 500 | Ca2Hf3Se8S24 | 25.363 | 10 | −116395.48513 | 5.3426 6.7983 | −0.154 | 0.0015 |
| Our DFT code | r2scan+rvv10 | 500 | Ca2Hf3Se8S24 | 25.363 | 10 | −116395.48822 | 5.3407 6.7978 | −0.163 | 0.0018 |
| Our DFT code | r2scan+rvv10 | 500 | Ca2Hf3Se8S24 | 25.363 | 10 | −116395.48323 | 5.3537 6.7870 | −0.163 | 0.0015 |
| Our DFT code | r2scan+rvv10 | 500 | Ca2Hf3Se8S24 | 25.112 | 10 | −116395.49142 | 5.4590 6.9049 | −0.006 | 0.0018 |
| Our DFT code | r2scan+rvv10 | 500 | Ca2Hf3Se8S24 | 25.112 | 10 | −116395.49102 | 5.4562 6.9044 | −0.009 | 0.0017 |
| Our DFT code | r2scan+rvv10 | 500 | Ca2Hf3Se8S24 | 25.100 | 10 | −116395.49451 | 5.4630 6.9031 | 0.001 | 0.0011 |
| Our DFT code | r2scan+rvv10 | 500 | Ca2Hf3Se8S24 | 25.065 | 10 | −116395.44961 | 5.4736 6.9149 | 0.050 | 0.0018 |
| Our DFT code | r2scan+rvv10 | 500 | Ca2Hf3Se8S24 | 25.145 | 10 | −116395.45055 | 5.4378 6.8807 | −0.002 | 0.0010 |
| Our DFT code | r2scan+rvv10 | 500 | Ca2Hf3Se8S24 | 25.142 | 10 | −116395.45056 | 5.4392 6.8819 | 0.000 | 0.0020 |
| Our DFT code | r2scan+rvv10 | 500 | Ca2Hf3Se8S24 | 25.196 | 10 | −116395.30833 | 5.4101 6.8499 | 0.086 | 0.0011 |
| Our DFT code | r2scan+rvv10 | 500 | Ca2Hf3Se8S24 | 25.318 | 10 | −116395.31097 | 5.3577 6.7976 | 0.015 | 0.0021 |
| Our DFT code | r2scan+rvv10 | 500 | Ca2Hf3Se8S24 | 25.342 | 10 | −116395.31106 | 5.3467 6.7878 | 0.001 | 0.0004 |
| Our DFT code | r2scan+rvv10 | 500 | Ca2Hf3Se8S24 | 25.542 | 10 | −116395.08840 | 5.2767 6.6917 | 0.082 | 0.0018 |
| Our DFT code | r2scan+rvv10 | 500 | Ca2Hf3Se8S24 | 25.706 | 10 | −116395.09279 | 5.2123 6.6233 | 0.008 | 0.0020 |
| Our DFT code | r2scan+rvv10 | 500 | Ca2Hf3Se8S24 | 25.732 | 10 | −116395.09307 | 5.2038 6.6113 | 0.000 | 0.0008 |
| Our DFT code | r2scan+rvv10 | 500 | Ca2Hf3Se8S24 | 26.126 | 10 | −116394.88456 | 5.0503 6.4520 | 0.230 | 0.0014 |
| Our DFT code | r2scan+rvv10 | 500 | Ca2Hf3Se8S24 | 26.713 | 10 | −116394.92639 | 4.8128 6.2412 | −0.095 | 0.0006 |
| Our DFT code | r2scan+rvv10 | 500 | Ca2Hf3Se8S24 | 26.533 | 10 | −116394.93061 | 4.8861 6.3102 | −0.022 | 0.0024 |
| Our DFT code | r2scan+rvv10 | 500 | Ca2Hf3Se8S24 | 26.482 | 10 | −116394.93107 | 4.9066 6.3308 | 0.001 | 0.0015 |
| Our DFT code | r2scan+rvv10 | 500 | Ca2Hf3Se8S24 | 26.485 | 10 | −116394.93111 | 4.9055 6.3302 | −0.000 | 0.0012 |
| Our DFT code | r2scan+rvv10 | 500 | Ca2Hf3Se8S24 | 25.537 | 10 | −116395.20980 | 5.2710 6.6992 | −0.014 | 0.0010 |
| Our DFT code | r2scan+rvv10 | 500 | Ca2Hf3Se8S24 | 25.508 | 10 | −116395.20984 | 5.2821 6.7111 | −0.001 | 0.0017 |
| Our DFT code | r2scan+rvv10 | 500 | Ca2Hf3Se8S24 | 25.929 | 10 | −116394.97133 | 5.1450 6.5239 | 0.056 | 0.0018 |
| Our DFT code | r2scan+rvv10 | 500 | Ca2Hf3Se8S24 | 26.079 | 10 | −116394.97716 | 5.0930 6.4584 | 0.029 | 0.0017 |
| Our DFT code | r2scan+rvv10 | 500 | Ca2Hf3Se8S24 | 26.210 | 10 | −116394.97919 | 5.0443 6.4045 | 0.018 | 0.0023 |
| Our DFT code | r2scan+rvv10 | 500 | Ca2Hf3Se8S24 | 26.342 | 10 | −116394.97992 | 4.9872 6.3534 | 0.006 | 0.0011 |
| Our DFT code | r2scan+rvv10 | 500 | Ca2Hf3Se8S24 | 26.388 | 10 | −116394.97993 | 4.9634 6.3369 | −0.002 | 0.0018 |
| Our DFT code | r2scan+rvv10 | 500 | Ca2Hf3Se8S24 | 26.384 | 10 | −116394.97982 | 4.9634 6.3394 | −0.002 | 0.0018 |
| Our DFT code | r2scan+rvv10 | 500 | Ca2Hf3Se8S24 | 25.620 | 10 | −116395.15289 | 5.2419 6.6611 | −0.005 | 0.0010 |
| Our DFT code | r2scan+rvv10 | 500 | Ca2Hf3Se8S24 | 25.610 | 10 | −116395.15289 | 5.2456 6.6653 | −0.000 | 0.0006 |
| Our DFT code | r2scan+rvv10 | 500 | Ca2Hf3Se8S24 | 25.845 | 10 | −116395.03208 | 5.1684 6.5618 | 0.016 | 0.0014 |
| Our DFT code | r2scan+rvv10 | 500 | Ca2Hf3Se8S24 | 25.893 | 10 | −116395.03307 | 5.1520 6.5404 | 0.003 | 0.0025 |
| Our DFT code | r2scan+rvv10 | 500 | Ca2Hf3Se8S24 | 25.903 | 10 | −116395.03292 | 5.1491 6.5364 | 0.000 | 0.0025 |
